# A search for the whole electrode reaction for F1-1: CrGaS3O12

Its self-consistent runs, the preliminary ones and those for corrections included. Energies and band edges depend on the cutoff and k-points, and different programs and functionals share no zero
| Program | Functional | Cutoff (eV) | Cell | Å³/atom | k-points | Energy (eV) | Pressure (GPa) | Largest force (eV/Å) |
| --- | --- | --- | --- | --- | --- | --- | --- | --- |
| VASP | r2scan+rvv10 (spin) | 500 | S2O4 | 20.294 | 12 | −45.03893 |  | 0.1771 |
| VASP | r2scan+rvv10 | 600 | S2O4 | 16.910 | 12 | −45.15052 | −0.044 | 0.0152 |
| VASP | r2scan+rvv10 | 600 | S2O4 | 16.911 | 12 | −45.15011 | 0.001 | 0.0002 |
| VASP | r2scan+rvv10 | 600 | S2O4 | 16.911 | 42 | −45.15017 | −0.020 | 0.0004 |
| VASP | r2scan+rvv10 (spin) | 500 | Cr4S4O20 | 11.253 | 8 | −260.35743 |  | 0.3457 |
| VASP | r2scan+rvv10 (spin) | 600 | Cr4S4O20 | 10.891 | 8 | −260.70029 | 0.052 | 0.0203 |
| VASP | r2scan+rvv10 (spin) | 600 | Cr4S4O20 | 10.891 | 35 | −260.57648 | 0.121 | 0.0376 |
| VASP | r2scan+rvv10 | 500 | Cr4S4O20 | 10.891 | 16 | −255.51256 |  | 0.3279 |
| VASP | r2scan+rvv10 (spin) | 500 | Cr4S4O20 | 10.891 | 16 | −260.32650 |  | 0.1121 |
| VASP | r2scan+rvv10 (spin) | 500 | Cr4S4O20 | 10.891 | 16 | −259.05680 |  | 0.3895 |
| VASP | r2scan+rvv10 (spin) | 500 | Cr4S4O20 | 10.891 | 16 | −260.33361 |  | 0.1230 |
| VASP | r2scan+rvv10 (spin) | 500 | Cr4S4O20 | 10.891 | 16 | −259.04476 |  | 0.3866 |
| VASP | r2scan+rvv10 (spin) | 500 | Cr4S4O20 | 12.428 | 12 | −257.30930 |  | 2.2167 |
| VASP | r2scan+rvv10 (spin) | 500 | Cr4S4O20 | 12.428 | 12 | −255.87574 |  | 2.1833 |
| VASP | r2scan+rvv10 (spin) | 500 | Cr4S4O20 | 12.428 | 12 | −257.30831 |  | 2.2150 |
| VASP | r2scan+rvv10 (spin) | 600 | Cr4S4O20 | 10.891 | 20 | −260.56756 | 0.115 | 0.0754 |
| VASP | r2scan+rvv10 (spin) | 500 | Li4Ga2 | 15.294 | 16 | −40.03833 |  | 0.0883 |
| VASP | r2scan+rvv10 | 600 | Li4Ga2 | 15.145 | 24 | −40.16641 | 0.007 | 0.0236 |
| VASP | r2scan+rvv10 | 600 | Li4Ga2 | 15.145 | 92 | −40.10972 | 0.036 | 0.0503 |
| VASP | r2scan+rvv10 (spin) | 500 | Li2O1 | 7.961 | 16 | −19.90133 |  | 0.0000 |
| VASP | r2scan+rvv10 | 600 | Li2O1 | 7.968 | 10 | −19.90801 | 0.002 | 0.0000 |
| VASP | r2scan+rvv10 | 600 | Li2O1 | 7.968 | 35 | −19.90823 | 0.003 | 0.0000 |
| VASP | r2scan+rvv10 (spin) | 500 | Li2S1 | 15.193 | 10 | −20.48585 |  | 0.0000 |
| VASP | r2scan+rvv10 | 600 | Li2S1 | 15.218 | 8 | −20.48852 | 0.004 | 0.0000 |
| VASP | r2scan+rvv10 | 600 | Li2S1 | 15.218 | 22 | −20.49586 | −0.152 | 0.0000 |
| VASP | r2scan+rvv10 (spin) | 500 | Cr1 | 11.287 | 29 | −16.23287 |  | 0.0000 |
| VASP | r2scan+rvv10 | 600 | Cr1 | 11.220 | 72 | −16.24287 | 0.276 | 0.0000 |
| VASP | r2scan+rvv10 (spin) | 500 | Cr1 | 11.220 | 145 | −16.23007 |  | 0.0000 |
| VASP | r2scan+rvv10 | 500 | Cr1 | 11.220 | 145 | −16.23006 |  | 0.0000 |
| VASP | r2scan+rvv10 (spin) | 500 | Cr2 | 11.220 | 85 | −32.76103 |  | 0.0000 |
| VASP | r2scan+rvv10 (spin) | 500 | Cr2 | 11.220 | 333 | −32.45918 |  | 0.0000 |
| VASP | r2scan+rvv10 (spin) | 500 | Cr4 | 11.220 | 45 | −64.91827 |  | 0.0000 |
| VASP | r2scan+rvv10 (spin) | 500 | Cr4 | 11.220 | 115 | −64.92088 |  | 0.0002 |
| VASP | r2scan+rvv10 (spin) | 500 | Cr1 | 12.804 | 120 | −16.06865 |  | 0.0000 |
| VASP | r2scan+rvv10 (spin) | 500 | Cr2 | 12.804 | 70 | −32.92302 |  | 0.0000 |
| VASP | r2scan+rvv10 (spin) | 500 | Cr1 | 12.804 | 125 | −16.07335 |  | 0.0000 |
| VASP | r2scan+rvv10 (spin) | 600 | Cr2 | 12.816 | 44 | −32.94924 | −0.121 | 0.0000 |
| VASP | r2scan+rvv10 (spin) | 600 | Cr2 | 12.816 | 168 | −32.94986 | −0.245 | 0.0000 |
| VASP | r2scan+rvv10 (spin) | 500 | Cr1 | 12.816 | 120 | −16.06650 |  | 0.0000 |
| VASP | r2scan+rvv10 (spin) | 500 | Cr2 | 12.816 | 70 | −32.92281 |  | 0.0000 |
| VASP | r2scan+rvv10 (spin) | 500 | Cr1 | 12.816 | 125 | −16.07122 |  | 0.0000 |
| VASP | r2scan+rvv10 (spin) | 500 | Cr2 | 12.816 | 333 | −32.14680 |  | 0.0000 |
| VASP | r2scan+rvv10 (spin) | 500 | Cr1 | 12.816 | 145 | −16.07361 |  | 0.0000 |
